# A search for the whole electrode reaction for S324: MnV3Pd2F21

Its self-consistent runs, the preliminary ones and those for corrections included. Energies and band edges depend on the cutoff and k-points, and different programs and functionals share no zero
| Program | Functional | Cutoff (eV) | Cell | Å³/atom | k-points | Energy (eV) | Pressure (GPa) | Largest force (eV/Å) |
| --- | --- | --- | --- | --- | --- | --- | --- | --- |
| VASP | r2scan+rvv10 (spin) | 500 | V2F8 | 12.833 | 16 | −85.36349 |  | 0.4376 |
| VASP | r2scan+rvv10 (spin) | 600 | V2F8 | 11.940 | 10 | −85.44827 | 0.026 | 0.0085 |
| VASP | r2scan+rvv10 | 500 | V2F8 | 11.940 | 16 | −84.23756 |  | 0.2102 |
| VASP | r2scan+rvv10 (spin) | 500 | V2F8 | 11.940 | 16 | −85.43556 |  | 0.0108 |
| VASP | r2scan+rvv10 (spin) | 500 | V2F8 | 11.940 | 16 | −85.44721 |  | 0.0309 |
| VASP | r2scan+rvv10 (spin) | 500 | V4F16 | 11.940 | 8 | −170.87986 |  | 0.0233 |
| VASP | r2scan+rvv10 (spin) | 500 | V2F8 | 11.940 | 16 | −85.43009 |  | 0.0281 |
| VASP | r2scan+rvv10 (spin) | 500 | V4F16 | 11.940 | 8 | −170.90317 |  | 0.0381 |
| VASP | r2scan+rvv10 (spin) | 500 | V4F16 | 11.940 | 10 | −170.87235 |  | 0.0356 |
| VASP | r2scan+rvv10 (spin) | 500 | V2F8 | 11.940 | 16 | −85.43519 |  | 0.0112 |
| VASP | r2scan+rvv10 (spin) | 600 | V4F16 | 11.940 | 30 | −170.92325 | −0.029 | 0.0387 |
| VASP | r2scan+rvv10 (spin) | 500 | V8F40 | 13.393 | 5 | −380.37592 |  | 0.5050 |
| VASP | r2scan+rvv10 | 600 | V8F40 | 12.939 | 4 | −380.45086 | −0.016 | 0.0165 |
| VASP | r2scan+rvv10 | 600 | V8F40 | 12.939 | 15 | −380.45245 | −0.009 | 0.0163 |
| VASP | r2scan+rvv10 (spin) | 500 | Mn1Pd1F6 | 12.299 | 14 | −71.88464 |  | 0.1300 |
| VASP | r2scan+rvv10 (spin) | 600 | Mn1Pd1F6 | 11.994 | 10 | −71.89966 | 0.097 | 0.0225 |
| VASP | r2scan+rvv10 | 500 | Mn1Pd1F6 | 11.994 | 14 | −68.89370 |  | 0.3507 |
| VASP | r2scan+rvv10 (spin) | 500 | Mn1Pd1F6 | 11.994 | 14 | −71.89232 |  | 0.0286 |
| VASP | r2scan+rvv10 (spin) | 500 | Mn1Pd1F6 | 11.994 | 14 | −71.93676 |  | 0.1493 |
| VASP | r2scan+rvv10 (spin) | 500 | Mn2Pd2F12 | 11.994 | 20 | −143.78137 |  | 0.1260 |
| VASP | r2scan+rvv10 (spin) | 500 | Mn2Pd2F12 | 11.994 | 8 | −143.83858 |  | 0.2831 |
| VASP | r2scan+rvv10 (spin) | 600 | Mn1Pd1F6 | 11.773 | 10 | −71.95448 | 0.011 | 0.0012 |
| VASP | r2scan+rvv10 (spin) | 500 | F6Pd1V1 | 12.704 | 26 | −73.72270 |  | 0.4833 |
| VASP | r2scan+rvv10 (spin) | 600 | F6Pd1V1 | 12.403 | 26 | −73.77065 | −0.057 | 0.0357 |
| VASP | r2scan+rvv10 (spin) | 600 | F6Pd1V1 | 12.403 | 112 | −73.77060 | −0.049 | 0.0356 |
| VASP | r2scan+rvv10 | 500 | F6Pd1V1 | 12.403 | 51 | −72.93121 |  | 0.6882 |
| VASP | r2scan+rvv10 (spin) | 500 | F6Pd1V1 | 12.403 | 51 | −73.75043 |  | 0.0558 |
| VASP | r2scan+rvv10 (spin) | 500 | F6Pd1V1 | 12.403 | 51 | −73.84354 |  | 0.2155 |
| VASP | r2scan+rvv10 (spin) | 500 | F12Pd2V2 | 12.403 | 21 | −147.62153 |  | 0.1901 |
| VASP | r2scan+rvv10 (spin) | 500 | F6Pd1V1 | 12.403 | 42 | −73.74894 |  | 0.0553 |
| VASP | r2scan+rvv10 (spin) | 500 | F12Pd2V2 | 12.403 | 21 | −147.60513 |  | 0.4541 |
| VASP | r2scan+rvv10 (spin) | 500 | F6Pd1V1 | 12.403 | 42 | −73.74843 |  | 0.0556 |
| VASP | r2scan+rvv10 (spin) | 500 | F12Pd2V2 | 12.403 | 21 | −147.67249 |  | 0.2785 |
| VASP | r2scan+rvv10 (spin) | 500 | F6Pd1V1 | 12.403 | 42 | −73.74979 |  | 0.0554 |
| VASP | r2scan+rvv10 (spin) | 500 | F12Pd2V2 | 12.403 | 21 | −147.62374 |  | 0.4512 |
| VASP | r2scan+rvv10 (spin) | 500 | F12Pd2V2 | 12.403 | 21 | −147.71999 |  | 0.1901 |
| VASP | r2scan+rvv10 (spin) | 500 | F12Pd2V2 | 12.403 | 21 | −147.61000 |  | 0.3006 |
| VASP | r2scan+rvv10 (spin) | 600 | F12Pd2V2 | 12.340 | 14 | −147.77179 | 0.011 | 0.0085 |
| VASP | r2scan+rvv10 (spin) | 600 | F12Pd2V2 | 12.341 | 14 | −147.77193 | 0.074 | 0.0046 |
| VASP | r2scan+rvv10 (spin) | 500 | Li1F1 | 8.176 | 20 | −13.27824 |  | 0.0000 |
| VASP | r2scan+rvv10 | 600 | Li1F1 | 7.865 | 16 | −13.28396 | 0.098 | 0.0000 |
| VASP | r2scan+rvv10 | 600 | Li1F1 | 7.865 | 56 | −13.28395 | −0.220 | 0.0000 |
| VASP | r2scan+rvv10 (spin) | 500 | Mn1Pd1 | 15.042 | 19 | −38.04428 |  | 0.0000 |
| VASP | r2scan+rvv10 (spin) | 600 | Mn1Pd1 | 14.867 | 40 | −38.04896 | 0.222 | 0.0000 |
| VASP | r2scan+rvv10 (spin) | 500 | Mn1Pd1 | 14.867 | 60 | −38.03233 |  | 0.0000 |
| VASP | r2scan+rvv10 (spin) | 500 | Mn2Pd2 | 14.867 | 35 | −76.06819 |  | 0.0000 |
| VASP | r2scan+rvv10 (spin) | 500 | Mn1Pd1 | 14.867 | 70 | −38.02025 |  | 0.0000 |
| VASP | r2scan+rvv10 (spin) | 500 | Mn2Pd2 | 14.867 | 112 | −76.01594 |  | 0.0000 |
| VASP | r2scan+rvv10 (spin) | 500 | Mn1Pd1 | 14.867 | 84 | −38.03038 |  | 0.0000 |
| VASP | r2scan+rvv10 (spin) | 500 | Mn2Pd2 | 14.867 | 80 | −76.04171 |  | 0.0000 |
| VASP | r2scan+rvv10 (spin) | 500 | Mn4Pd4 | 14.867 | 49 | −152.09023 |  | 0.1412 |
| VASP | r2scan+rvv10 (spin) | 600 | Mn2Pd2 | 14.500 | 24 | −76.43177 | 0.217 | 0.0000 |
| VASP | r2scan+rvv10 (spin) | 600 | Mn2Pd2 | 14.527 | 24 | −76.42022 | −0.030 | 0.0000 |
| VASP | r2scan+rvv10 (spin) | 600 | Mn2Pd2 | 14.527 | 184 | −76.44081 | −0.035 | 0.0000 |
| VASP | r2scan+rvv10 (spin) | 600 | Mn2Pd2 | 14.867 | 72 | −76.11379 | −0.091 | 0.0000 |
| VASP | r2scan+rvv10 (spin) | 500 | Pd1V5 | 13.479 | 20 | −100.79029 |  | 0.1090 |
| VASP | r2scan+rvv10 | 600 | Pd1V5 | 13.315 | 35 | −100.89362 | 0.134 | 0.0068 |
| VASP | r2scan+rvv10 (spin) | 500 | Pd1V5 | 13.315 | 86 | −100.76941 |  | 0.1109 |
| VASP | r2scan+rvv10 | 500 | Pd1V5 | 13.315 | 86 | −100.76941 |  | 0.1122 |
| VASP | r2scan+rvv10 (spin) | 500 | Pd1V5 | 13.315 | 86 | −100.76941 |  | 0.1118 |
| VASP | r2scan+rvv10 (spin) | 500 | Pd1V5 | 13.315 | 86 | −100.76941 |  | 0.1117 |
| VASP | r2scan+rvv10 (spin) | 500 | Pd1V5 | 13.315 | 86 | −100.76941 |  | 0.1114 |
| VASP | r2scan+rvv10 (spin) | 500 | Pd1V5 | 13.315 | 86 | −100.76940 |  | 0.1110 |
| VASP | r2scan+rvv10 | 600 | Pd1V5 | 13.315 | 184 | −100.86270 | 0.304 | 0.1144 |
| VASP | r2scan+rvv10 (spin) | 500 | Pd2V3 | 13.996 | 14 | −90.53520 |  | 0.0290 |
| VASP | r2scan+rvv10 (spin) | 600 | Pd2V3 | 13.755 | 18 | −90.65513 | 0.141 | 0.0209 |
| VASP | r2scan+rvv10 (spin) | 600 | Pd2V3 | 13.755 | 18 | −90.65511 | 0.137 | 0.0207 |
| VASP | r2scan+rvv10 (spin) | 500 | Pd2V3 | 13.755 | 45 | −90.61190 |  | 0.1446 |
| VASP | r2scan+rvv10 | 500 | Pd2V3 | 13.755 | 45 | −90.61190 |  | 0.1448 |
| VASP | r2scan+rvv10 (spin) | 500 | Pd2V3 | 13.755 | 45 | −90.61187 |  | 0.1455 |
| VASP | r2scan+rvv10 (spin) | 500 | Pd4V6 | 13.755 | 51 | −181.20587 |  | 0.2658 |
| VASP | r2scan+rvv10 | 500 | Pd2V3 | 13.755 | 51 | −90.60128 |  | 0.2625 |
| VASP | r2scan+rvv10 (spin) | 500 | Pd2V3 | 13.755 | 45 | −90.61190 |  | 0.1450 |
| VASP | r2scan+rvv10 | 600 | Pd2V3 | 13.755 | 72 | −90.65866 | 0.241 | 0.2657 |
| VASP | r2scan+rvv10 | 600 | Pd2V3 | 13.770 | 72 | −90.67300 | 0.009 | 0.0032 |
